# A search under pressure: RbXeF3

DFT here is VASP in r²SCAN+rVV10.

S2 at 5 GPa, as DFT relaxed it:
Pmmn (origin choice 1); a 3.748, b 6.721, c 14.194, α 90.0, β 90.0, γ 90.0
Rb 2b 0.500 0.000 0.327
Rb 2a 0.500 0.500 0.458
Xe 2b 0.000 0.500 0.932
Xe 2b 0.500 0.000 0.780
F 4e 0.000 0.201 0.930
F 4e 0.500 0.300 0.792
F 4e 0.000 0.253 0.393
Rb has 6 or 8 F at 2.67–2.86 Å; Xe has 2 F at 2.01–2.02 Å.

VASP's OSZICAR for S2 at 5 GPa, and the stress from its OUTCAR, to which the script adds a correction for the finite basis (the Pulay stress):
       N       E                     dE             d eps       ncg     rms          rms(c)
DAV:   1    -0.220646782400E+03   -0.22065E+03   -0.39752E+00  7688   0.202E+01    0.734E+00
DAV:   2    -0.220526254715E+03    0.12053E+00   -0.13849E+00  7818   0.955E+00    0.340E+00
DAV:   3    -0.220481327295E+03    0.44927E-01   -0.11586E-01  8568   0.214E+00    0.321E+00
DAV:   4    -0.220448276988E+03    0.33050E-01   -0.31335E-02  8864   0.111E+00    0.503E+00
DAV:   5    -0.220415435160E+03    0.32842E-01   -0.28077E-02  8448   0.132E+00    0.187E+00
DAV:   6    -0.220408231606E+03    0.72036E-02   -0.19064E-02  7640   0.996E-01    0.560E-01
DAV:   7    -0.220406079675E+03    0.21519E-02   -0.37879E-03  8120   0.425E-01    0.577E-01
DAV:   8    -0.220405621901E+03    0.45777E-03   -0.16965E-03  8152   0.239E-01    0.906E-02
DAV:   9    -0.220405241149E+03    0.38075E-03   -0.87574E-04  8648   0.299E-01    0.254E-01
DAV:  10    -0.220405289776E+03   -0.48627E-04   -0.56955E-04  7576   0.123E-01    0.147E-01
DAV:  11    -0.220405289851E+03   -0.75011E-07   -0.68701E-05  7656   0.805E-02    0.601E-02
DAV:  12    -0.220405289911E+03   -0.60647E-07   -0.14675E-05  4424   0.260E-02
   1 F= -.22040529E+03 E0= -.22040529E+03  d E =-.211401E-14
  in kB      48.02121    48.35840    48.26058     0.00000     0.00000     0.00000
  external pressure =       48.21 kB  Pullay stress =        0.00 kB

S14 at 5 GPa, as DFT relaxed it:
P21/m; a 6.695, b 4.111, c 12.997, α 90.0, β 98.1, γ 90.0
Rb 2e 0.910 0.750 0.333
Rb 2e 0.308 0.750 0.518
Xe 2e 0.230 0.250 0.932
Xe 2e 0.669 0.750 0.769
F 2e 0.929 0.250 0.928
F 2e 0.977 0.750 0.793
F 2e 0.096 0.250 0.432
F 2e 0.634 0.250 0.239
F 2e 0.529 0.750 0.366
F 2e 0.529 0.250 0.929
Rb has 7 or 8 F at 2.63–3.13 Å; Xe has 2 F at 2.01–2.04 Å.

VASP's OSZICAR for S14 at 5 GPa, and the stress from its OUTCAR, to which the script adds a correction for the finite basis (the Pulay stress):
       N       E                     dE             d eps       ncg     rms          rms(c)
DAV:   1    -0.224707062314E+03   -0.22471E+03   -0.93088E+00  8392   0.457E+01    0.269E+01
DAV:   2    -0.231945251487E+03   -0.72382E+01   -0.13149E+02  8128   0.693E+01    0.239E+01
DAV:   3    -0.223601629354E+03    0.83436E+01   -0.17219E+01  7712   0.354E+01    0.125E+01
DAV:   4    -0.220158867191E+03    0.34428E+01   -0.16824E+01  7472   0.354E+01    0.492E+00
DAV:   5    -0.220397186972E+03   -0.23832E+00   -0.21719E+00  7384   0.101E+01    0.460E+00
DAV:   6    -0.220410718738E+03   -0.13532E-01   -0.17337E-01  8248   0.214E+00    0.278E+00
DAV:   7    -0.220330054536E+03    0.80664E-01   -0.30883E-02  8672   0.134E+00    0.266E+00
DAV:   8    -0.220231582159E+03    0.98472E-01   -0.63079E-02  7720   0.189E+00    0.275E+00
DAV:   9    -0.220133435779E+03    0.98146E-01   -0.19791E-01  8280   0.409E+00    0.143E+00
DAV:  10    -0.220129873310E+03    0.35625E-02   -0.86590E-02  7416   0.185E+00    0.106E+00
DAV:  11    -0.220125844244E+03    0.40291E-02   -0.64984E-03  7256   0.599E-01    0.153E+00
DAV:  12    -0.220124092374E+03    0.17519E-02   -0.30954E-03  7744   0.389E-01    0.215E+00
DAV:  13    -0.220123229941E+03    0.86243E-03   -0.15286E-03  8328   0.353E-01    0.202E+00
DAV:  14    -0.220123022165E+03    0.20778E-03   -0.10134E-03  7488   0.246E-01    0.161E+00
DAV:  15    -0.220122903347E+03    0.11882E-03   -0.35434E-04  8320   0.143E-01    0.107E+00
DAV:  16    -0.220122810597E+03    0.92750E-04   -0.82930E-04  7480   0.209E-01    0.419E-01
DAV:  17    -0.220122795464E+03    0.15133E-04   -0.20924E-04  7968   0.846E-02    0.382E-01
DAV:  18    -0.220122775496E+03    0.19968E-04   -0.34315E-05  6040   0.342E-02    0.204E-01
DAV:  19    -0.220122728586E+03    0.46910E-04   -0.83532E-05  5600   0.680E-02    0.830E-02
DAV:  20    -0.220122724523E+03    0.40622E-05   -0.19214E-05  4920   0.304E-02
   1 F= -.22012272E+03 E0= -.22012272E+03  d E =-.118847E-18
  in kB      48.36202    47.50667    47.81527     0.00000     0.00000    -0.01030
  external pressure =       47.89 kB  Pullay stress =        0.00 kB

S31 at 5 GPa, as DFT relaxed it:
P21/c; a 11.917, b 4.215, c 7.131, α 90.0, β 94.9, γ 90.0
Rb 4e 0.107 0.242 0.633
Xe 4e 0.642 0.174 0.966
F 4e 0.557 0.965 0.336
F 4e 0.284 0.298 0.401
F 4e 0.116 0.755 0.380
Rb has 7 F at 2.65–2.82 Å; Xe has 2 F at 2.01 Å.

VASP's OSZICAR for S31 at 5 GPa, and the stress from its OUTCAR, to which the script adds a correction for the finite basis (the Pulay stress):
       N       E                     dE             d eps       ncg     rms          rms(c)
DAV:   1    -0.220162793526E+03   -0.22016E+03   -0.39013E+00  4576   0.162E+01    0.164E+01
DAV:   2    -0.220135256406E+03    0.27537E-01   -0.38545E-01  4872   0.615E+00    0.523E+00
DAV:   3    -0.220130769922E+03    0.44865E-02   -0.10731E-01  5680   0.165E+00    0.589E+00
DAV:   4    -0.220131177506E+03   -0.40758E-03   -0.10898E-02  5392   0.640E-01    0.275E+00
DAV:   5    -0.220128479308E+03    0.26982E-02   -0.17777E-02  5792   0.758E-01    0.783E+00
DAV:   6    -0.220127117133E+03    0.13622E-02   -0.87119E-03  5616   0.374E-01    0.110E+00
DAV:   7    -0.220126980055E+03    0.13708E-03   -0.13329E-03  6280   0.324E-01    0.783E-01
DAV:   8    -0.220126827257E+03    0.15280E-03   -0.40611E-04  5520   0.171E-01    0.651E-02
DAV:   9    -0.220126811259E+03    0.15997E-04   -0.14491E-04  5280   0.634E-02    0.454E-01
DAV:  10    -0.220126771382E+03    0.39877E-04   -0.40943E-05  4088   0.767E-02    0.381E-01
DAV:  11    -0.220126769568E+03    0.18149E-05   -0.62578E-05  4632   0.372E-02    0.233E-02
DAV:  12    -0.220126769973E+03   -0.40589E-06   -0.50635E-06  2376   0.152E-02
   1 F= -.22012677E+03 E0= -.22012677E+03  d E =-.520035E-30
  in kB      47.73904    47.75029    47.87301     0.00000     0.00000    -0.20026
  external pressure =       47.79 kB  Pullay stress =        0.00 kB

XeF2 at 5 GPa, as DFT relaxed it:
I4/mmm; a 3.862, b 3.862, c 6.876, α 90.0, β 90.0, γ 90.0
Xe 2a 0.000 0.000 0.000
F 4e 0.000 0.000 0.708
Xe has 2 F at 2.01 Å.

VASP's OSZICAR for XeF2 at 5 GPa, and the stress from its OUTCAR, to which the script adds a correction for the finite basis (the Pulay stress):
       N       E                     dE             d eps       ncg     rms          rms(c)
DAV:   1    -0.308258257155E+02   -0.30826E+02   -0.42355E-01  2720   0.432E+00    0.571E-01
DAV:   2    -0.308212580012E+02    0.45677E-02   -0.29003E-02  3824   0.176E+00    0.209E-01
DAV:   3    -0.308213383256E+02   -0.80324E-04   -0.14950E-03  2736   0.263E-01    0.124E-01
DAV:   4    -0.308213867133E+02   -0.48388E-04   -0.35382E-04  3712   0.186E-01    0.272E-02
DAV:   5    -0.308213834854E+02    0.32279E-05   -0.12824E-04  3696   0.105E-01    0.130E-02
DAV:   6    -0.308213822322E+02    0.12531E-05   -0.16199E-05  3888   0.459E-02    0.259E-03
DAV:   7    -0.308213820699E+02    0.16229E-06   -0.56897E-07  2256   0.749E-03
   1 F= -.30821382E+02 E0= -.30821382E+02  d E =-.180763E-23
  in kB      47.87913    47.87913    48.43176     0.00000     0.00000    -0.00000
  external pressure =       48.06 kB  Pullay stress =        0.00 kB

RbF at 5 GPa, as DFT relaxed it:
Pm-3m; a 3.244, b 3.244, c 3.244, α 90.0, β 90.0, γ 90.0
Rb 1b 0.500 0.500 0.500
F 1a 0.000 0.000 0.000
Rb has 8 F at 2.81 Å.

VASP's OSZICAR for RbF at 5 GPa, and the stress from its OUTCAR, to which the script adds a correction for the finite basis (the Pulay stress):
       N       E                     dE             d eps       ncg     rms          rms(c)
DAV:   1    -0.243862894947E+02   -0.24386E+02   -0.32611E-01  1296   0.278E+00    0.137E+00
DAV:   2    -0.243846468021E+02    0.16427E-02   -0.10188E-02  2304   0.620E-01    0.908E-01
DAV:   3    -0.243843033260E+02    0.34348E-03   -0.23199E-03  1856   0.184E-01    0.125E+00
DAV:   4    -0.243842738122E+02    0.29514E-04   -0.12235E-04  1936   0.418E-02    0.544E-01
DAV:   5    -0.243843325145E+02   -0.58702E-04   -0.18441E-04  2016   0.525E-02    0.327E-01
DAV:   6    -0.243843291092E+02    0.34053E-05   -0.14419E-05  1872   0.104E-02    0.549E-02
DAV:   7    -0.243843261529E+02    0.29563E-05   -0.28285E-06  2000   0.777E-03    0.161E-02
DAV:   8    -0.243843260879E+02    0.65022E-07   -0.47437E-08  1152   0.115E-03
   1 F= -.24384326E+02 E0= -.24384326E+02  d E =-.430718E-16
  in kB      48.11968    48.11968    48.11968     0.00000     0.00000     0.00000
  external pressure =       48.12 kB  Pullay stress =        0.00 kB
